# A search for the first reaction for S1: MgTiH2N

Its self-consistent runs, the preliminary ones and those for corrections included. Energies and band edges depend on the cutoff and k-points, and different programs and functionals share no zero
| Program | Functional | Cutoff (eV) | Cell | Å³/atom | k-points | Energy (eV) | Pressure (GPa) | Largest force (eV/Å) |
| --- | --- | --- | --- | --- | --- | --- | --- | --- |
| VASP | r2scan+rvv10 (spin) | 500 | Mg2H4 | 9.995 | 15 | −23.35599 |  | 0.0082 |
| VASP | r2scan+rvv10 | 600 | Mg2H4 | 9.930 | 12 | −23.37812 | 0.003 | 0.0008 |
| VASP | r2scan+rvv10 | 600 | Mg2H4 | 9.930 | 45 | −23.37317 | −0.098 | 0.0004 |
| VASP | r2scan+rvv10 (spin) | 500 | Ti1N1 | 9.537 | 16 | −27.94868 |  | 0.0000 |
| VASP | r2scan+rvv10 | 600 | Ti1N1 | 9.415 | 47 | −27.94962 | 0.176 | 0.0000 |
| VASP | r2scan+rvv10 (spin) | 500 | Ti1N1 | 9.415 | 84 | −27.94027 |  | 0.0000 |
| VASP | r2scan+rvv10 | 500 | Ti1N1 | 9.415 | 84 | −27.94027 |  | 0.0000 |
| VASP | r2scan+rvv10 | 600 | Ti1N1 | 9.415 | 195 | −27.94823 | 0.200 | 0.0000 |
| VASP | r2scan+rvv10 | 600 | O1H2 | 650.000 | 1 | −15.06425 | −0.002 | 0.0013 |
| VASP | r2scan+rvv10 | 600 | O1H2 | 650.000 | 1 | −15.06427 | −0.002 | 0.0012 |
| VASP | r2scan+rvv10 (spin) | 500 | H24O12 | 7.553 | 6 | −189.25167 |  | 0.1471 |
| VASP | r2scan+rvv10 | 600 | H24O12 | 7.623 | 6 | −189.36404 | 0.038 | 0.0118 |
| VASP | r2scan+rvv10 | 600 | H24O12 | 7.623 | 16 | −189.36405 | −0.232 | 0.0119 |
| VASP | r2scan+rvv10 (spin) | 500 | H24O12 | 7.799 | 6 | −189.14530 |  | 0.1302 |
| VASP | r2scan+rvv10 | 600 | H24O12 | 7.701 | 6 | −189.29033 | 0.054 | 0.0072 |
| VASP | r2scan+rvv10 | 600 | H24O12 | 7.701 | 18 | −189.29000 | −0.189 | 0.0077 |
| VASP | r2scan+rvv10 (spin) | 500 | H8O4 | 6.227 | 12 | −63.04217 |  | 0.1829 |
| VASP | r2scan+rvv10 | 600 | H8O4 | 6.064 | 12 | −63.09340 | 0.126 | 0.0226 |
| VASP | r2scan+rvv10 | 600 | H8O4 | 6.064 | 40 | −63.09294 | −0.169 | 0.0225 |
| VASP | r2scan+rvv10 (spin) | 500 | Mg1O1 | 9.263 | 16 | −15.89598 |  | 0.0000 |
| VASP | r2scan+rvv10 | 600 | Mg1O1 | 9.173 | 16 | −15.89379 | 0.041 | 0.0000 |
| VASP | r2scan+rvv10 | 600 | Mg1O1 | 9.173 | 47 | −15.89402 | 0.042 | 0.0000 |
| VASP | r2scan+rvv10 (spin) | 500 | Mg4H8 | 9.853 | 16 | −46.69432 |  | 0.0169 |
| VASP | r2scan+rvv10 | 600 | Mg4H8 | 9.783 | 12 | −46.72884 | −0.004 | 0.0021 |
| VASP | r2scan+rvv10 | 600 | Mg4H8 | 9.783 | 39 | −46.72932 | −0.168 | 0.0020 |
